# Excerpts of the DFT runs: Se4Si3Cl4

Calculated with VASP (r²SCAN+rVV10).

The nominal charges in Se4Si3Cl4 are Se +4, Si -4 and Cl -1.

VASP, the last line of OSZICAR for every state that had DFT:
polymorph S1, state S1, 22 atoms: 1 F= -.23217349E+03 E0= -.23217349E+03  d E =-.367687E-13
    E0 / atoms = -232.17349 / 22 = -10.55334 eV
polymorph S2, state S2, 22 atoms: 1 F= -.23215783E+03 E0= -.23215783E+03  d E =-.454038E-13
    E0 / atoms = -232.15783 / 22 = -10.55263 eV
polymorph S1, state S3, 22 atoms: 1 F= -.23215604E+03 E0= -.23215604E+03  d E =-.570184E-16
    E0 / atoms = -232.15604 / 22 = -10.55255 eV
polymorph S4, state S4, 22 atoms: 1 F= -.23215072E+03 E0= -.23215072E+03  d E =-.937100E-15
    E0 / atoms = -232.15072 / 22 = -10.55231 eV
polymorph S5, state S5, 22 atoms: 1 F= -.23214814E+03 E0= -.23214814E+03  d E =-.373305E-23
    E0 / atoms = -232.14814 / 22 = -10.55219 eV
polymorph S6, state S6, 22 atoms: 1 F= -.23214441E+03 E0= -.23214441E+03  d E =-.981011E-11
    E0 / atoms = -232.14441 / 22 = -10.55202 eV
polymorph S16, state S7, 44 atoms: 1 F= -.46423141E+03 E0= -.46423141E+03  d E =-.620564E-15
    E0 / atoms = -464.23141 / 44 = -10.55071 eV
polymorph S8, state S8, 44 atoms: 1 F= -.46422502E+03 E0= -.46422502E+03  d E =-.317106E-13
    E0 / atoms = -464.22502 / 44 = -10.55057 eV
polymorph S9, state S9, 44 atoms: 1 F= -.46420663E+03 E0= -.46420663E+03  d E =-.192663E-21
    E0 / atoms = -464.20663 / 44 = -10.55015 eV
polymorph S9, state S13, 44 atoms: 1 F= -.46420498E+03 E0= -.46420498E+03  d E =-.351704E-13
    E0 / atoms = -464.20498 / 44 = -10.55011 eV
polymorph S16, state S16, 22 atoms: 1 F= -.23209853E+03 E0= -.23209853E+03  d E =-.164853E-21
    E0 / atoms = -232.09853 / 22 = -10.54993 eV
polymorph S39, state S39, 22 atoms: 1 F= -.23196543E+03 E0= -.23196543E+03  d E =-.539962E-23
    E0 / atoms = -231.96543 / 22 = -10.54388 eV
polymorph S37, state S37, 11 atoms: 1 F= -.11597277E+03 E0= -.11597277E+03  d E =-.357463E-18
    E0 / atoms = -115.97277 / 11 = -10.54298 eV
polymorph S42, state S42, 22 atoms: 1 F= -.23192235E+03 E0= -.23192235E+03  d E =-.191885E-17
    E0 / atoms = -231.92235 / 22 = -10.54192 eV
polymorph S43, state S43, 44 atoms: 1 F= -.46384370E+03 E0= -.46384370E+03  d E =-.408019E-17
    E0 / atoms = -463.84370 / 44 = -10.54190 eV
polymorph S48, state S48, 22 atoms: 1 F= -.23190308E+03 E0= -.23190308E+03  d E =-.536000E-14
    E0 / atoms = -231.90308 / 22 = -10.54105 eV
The same for the competing phases that are in no reaction up to 1200 K:
Se2Si (a lone molecule), 3 atoms: 1 F= -.35734031E+02 E0= -.35734031E+02  d E =-.129153E-19
    E0 / atoms = -35.73403 / 3 = -11.91134 eV

VASP's OSZICAR for state S1:
       N       E                     dE             d eps       ncg     rms          rms(c)
DAV:   1    -0.232235188687E+03   -0.23224E+03   -0.32956E+00  2656   0.738E+00    0.458E+00
DAV:   2    -0.232176178292E+03    0.59010E-01   -0.18975E-01  2920   0.142E+00    0.313E+00
DAV:   3    -0.232177455527E+03   -0.12772E-02   -0.97713E-02  2856   0.844E-01    0.397E-01
DAV:   4    -0.232173891348E+03    0.35642E-02   -0.16355E-02  2776   0.381E-01    0.171E-01
DAV:   5    -0.232173743662E+03    0.14769E-03   -0.19111E-03  3264   0.112E-01    0.961E-02
DAV:   6    -0.232173597491E+03    0.14617E-03   -0.13571E-04  3344   0.466E-02    0.433E-02
DAV:   7    -0.232173515276E+03    0.82215E-04   -0.92149E-05  3344   0.398E-02    0.120E-02
DAV:   8    -0.232173496051E+03    0.19226E-04   -0.86136E-05  3280   0.293E-02    0.862E-03
DAV:   9    -0.232173489360E+03    0.66903E-05   -0.15078E-05  2648   0.161E-02    0.570E-03
DAV:  10    -0.232173489795E+03   -0.43420E-06   -0.80871E-06  2160   0.828E-03
   1 F= -.23217349E+03 E0= -.23217349E+03  d E =-.367687E-13

VASP's OUTCAR for state S1, positions and forces, with the atoms in the order Si Si Si Si Si Si Cl Cl Cl Cl Cl Cl Cl Cl Se Se Se Se Se Se Se Se:
 POSITION                                       TOTAL-FORCE (eV/Angst)
 -----------------------------------------------------------------------------------
      2.09497      4.54562      5.39704         0.010500      0.002329     -0.008733
      5.19883      2.71086      5.39115         0.010179      0.001350     -0.015689
      3.77430      4.48293     11.59261        -0.000097     -0.002375      0.003979
      5.61386      6.75573      0.84466        -0.000519      0.007916     -0.003228
      1.05684      6.70998      7.05600        -0.011367      0.001539      0.012753
      4.15455      8.54497      7.04575        -0.010717     -0.007894      0.015311
      6.02844      8.54425     11.11301        -0.001403      0.005315     -0.009181
      2.85024      2.83613     10.86244        -0.001400      0.012419      0.001164
      0.32999      5.09242      1.55112        -0.001095      0.004655      0.001353
      5.70906      4.47889     11.00345         0.000850     -0.000297     -0.000531
      2.85823      6.14935     10.90215        -0.001034     -0.004409      0.000113
      3.67945      6.75832      1.43478        -0.002222      0.000125     -0.000322
      0.33413      0.40312      1.58165         0.000528     -0.011708     -0.000185
      3.35839      2.69659      1.32442         0.002035     -0.007591      0.006887
      1.26440      6.58823      4.78977        -0.028239     -0.027213     -0.010401
      4.33543      0.68934      4.76494        -0.024832      0.031460     -0.012934
      1.88642      4.66725      7.66332         0.029789      0.027313      0.011100
      5.01556      2.56397      7.66101         0.026720     -0.032596      0.011666
      2.05543      8.54740      7.95502        -0.003477      0.029691      0.000182
      5.14969      6.69455      7.91634        -0.002228     -0.022918      0.004765
      4.20411      4.56082      4.51991         0.002824      0.022349     -0.006208
      1.09642      2.70750      4.50000         0.005204     -0.029459     -0.001860
 -----------------------------------------------------------------------------------
    total drift:                                0.003361     -0.001395      0.003234
